# Searches of neighbouring compositions: LuGa2W3

DFT here is VASP in r²SCAN+rVV10. “The potential” is a learned interatomic potential.

Lu4Ga12W, as DFT relaxed it:
Cmmm; a 8.595, b 11.994, c 5.881, α 90.0, β 90.0, γ 90.0
Lu 4h 0.277 0.000 0.500
Lu 4e 0.250 0.250 0.000
Ga 8n 0.500 0.842 0.283
Ga 4g 0.798 0.000 0.000
Ga 8n 0.500 0.619 0.735
Ga 4f 0.250 0.750 0.500
W 2b 0.500 0.000 0.000
Lu has 18 or 19 neighbours at 2.93–4.21 Å; Ga has 5 to 9 neighbours at 2.52–3.10 Å; W has 14 neighbours at 2.52–3.69 Å.

The relaxation of Lu4Ga12W on the coarser k-mesh, printed by the script:
step   energy/eV  volume/Å³  force/(eV/Å)  pressure/GPa  cycles
   1  -342.45976    307.249        0.1673        -1.575      30
   2  -342.50178    301.813        0.0186         0.878      25
   3  -342.50014    303.811         0.003        -0.434      27
   4  -342.50188    303.138        0.0031        -0.068      25

VASP's OSZICAR for Lu4Ga12W, on the final 6×5×5 k-mesh:
       N       E                     dE             d eps       ncg     rms          rms(c)
DAV:   1    -0.342935380538E+03   -0.34294E+03   -0.88792E+00 16456   0.172E+01    0.385E+01
DAV:   2    -0.342857125392E+03    0.78255E-01   -0.36493E+00 16056   0.154E+01    0.170E+01
DAV:   3    -0.343540591381E+03   -0.68347E+00   -0.51661E+00 16304   0.162E+01    0.178E+01
DAV:   4    -0.342314942366E+03    0.12256E+01   -0.17591E+00 16352   0.752E+00    0.321E+00
DAV:   5    -0.342457924180E+03   -0.14298E+00   -0.58101E-01 15448   0.327E+00    0.548E+00
DAV:   6    -0.342469690079E+03   -0.11766E-01   -0.87587E-02 21784   0.124E+00    0.868E+00
DAV:   7    -0.342455348291E+03    0.14342E-01   -0.80494E-02 16128   0.317E+00    0.781E+00
DAV:   8    -0.342458725858E+03   -0.33776E-02   -0.23075E-02 16400   0.109E+00    0.738E+00
DAV:   9    -0.342458682612E+03    0.43246E-04   -0.20767E-03 18320   0.370E-01    0.810E+00
DAV:  10    -0.342454488973E+03    0.41936E-02   -0.16564E-02 16888   0.188E+00    0.199E+00
DAV:  11    -0.342453952991E+03    0.53598E-03   -0.40175E-03 16544   0.346E-01    0.185E+00
DAV:  12    -0.342452945123E+03    0.10079E-02   -0.90904E-04 16472   0.301E-01    0.169E+00
DAV:  13    -0.342452145452E+03    0.79967E-03   -0.49726E-04 15176   0.234E-01    0.151E+00
DAV:  14    -0.342450095214E+03    0.20502E-02   -0.40524E-03 16136   0.780E-01    0.977E-01
DAV:  15    -0.342450144879E+03   -0.49665E-04   -0.13690E-03 16520   0.279E-01    0.116E+00
DAV:  16    -0.342450206520E+03   -0.61641E-04   -0.14540E-04 14288   0.907E-02    0.991E-01
DAV:  17    -0.342450195860E+03    0.10660E-04   -0.89156E-06 10144   0.331E-02    0.100E+00
DAV:  18    -0.342450270639E+03   -0.74779E-04   -0.20530E-04 15296   0.212E-01    0.540E-01
DAV:  19    -0.342450113810E+03    0.15683E-03   -0.49933E-04 15200   0.333E-01    0.446E-01
DAV:  20    -0.342450223238E+03   -0.10943E-03   -0.16358E-04 16264   0.114E-01    0.232E-01
DAV:  21    -0.342450301198E+03   -0.77960E-04   -0.27108E-05 12888   0.485E-02    0.105E-01
DAV:  22    -0.342450313635E+03   -0.12437E-04   -0.11379E-05  9800   0.626E-02    0.981E-02
DAV:  23    -0.342450307066E+03    0.65690E-05   -0.45576E-06  7320   0.442E-02    0.115E-01
DAV:  24    -0.342450389079E+03   -0.82013E-04   -0.53056E-06  8520   0.504E-02    0.352E-02
DAV:  25    -0.342450395639E+03   -0.65602E-05   -0.13002E-05  9784   0.220E-02    0.396E-02
DAV:  26    -0.342450394902E+03    0.73767E-06   -0.36211E-06  7072   0.115E-02
   1 F= -.34245039E+03 E0= -.34243618E+03  d E =-.284253E-01

Lu2Ga3W, as DFT relaxed it:
R-3m; a 5.426, b 5.426, c 12.959, α 90.0, β 90.0, γ 120.0
Lu 6c 0.333 0.667 0.037
Ga 9d 0.167 0.333 0.833
W 3a 0.000 0.000 0.000
Lu has 16 neighbours at 3.07–3.36 Å; Ga has 12 neighbours at 2.67–3.19 Å; W has 12 neighbours at 2.67–3.17 Å.

The relaxation of Lu2Ga3W on the coarser k-mesh, printed by the script:
step   energy/eV  volume/Å³  force/(eV/Å)  pressure/GPa  cycles
   1  -163.24966    112.161        0.0191        -2.019      15
   2  -163.26358    109.945        0.0064         0.171      14
   3  -163.26379    110.117        0.0031        -0.023      25

VASP's OSZICAR for Lu2Ga3W, on the final 8×8×8 k-mesh:
       N       E                     dE             d eps       ncg     rms          rms(c)
DAV:   1    -0.163325975822E+03   -0.16333E+03   -0.27021E+00 12332   0.125E+01    0.374E+01
DAV:   2    -0.163284197004E+03    0.41779E-01   -0.68910E-01 13028   0.809E+00    0.208E+01
DAV:   3    -0.163477184285E+03   -0.19299E+00   -0.12034E+00 15204   0.386E+00    0.818E+00
DAV:   4    -0.163253354127E+03    0.22383E+00   -0.63568E-01 13568   0.324E+00    0.208E+00
DAV:   5    -0.163274725841E+03   -0.21372E-01   -0.46192E-02 12032   0.955E-01    0.182E+00
DAV:   6    -0.163274507209E+03    0.21863E-03   -0.82141E-03 14540   0.434E-01    0.147E+00
DAV:   7    -0.163274256185E+03    0.25102E-03   -0.26764E-03 13276   0.229E-01    0.449E-01
DAV:   8    -0.163274406318E+03   -0.15013E-03   -0.39593E-04 15304   0.598E-02    0.696E-01
DAV:   9    -0.163274284296E+03    0.12202E-03   -0.40768E-05 11712   0.334E-02    0.481E-01
DAV:  10    -0.163274189701E+03    0.94594E-04   -0.20583E-05 11560   0.128E-02    0.255E-01
DAV:  11    -0.163274167821E+03    0.21880E-04   -0.51450E-06 10264   0.954E-03    0.163E-01
DAV:  12    -0.163274162625E+03    0.51962E-05   -0.35146E-06  8684   0.924E-03    0.951E-02
DAV:  13    -0.163274155959E+03    0.66656E-05   -0.45608E-06  9408   0.745E-03    0.268E-02
DAV:  14    -0.163274156527E+03   -0.56744E-06   -0.63130E-07  6712   0.507E-03
   1 F= -.16327416E+03 E0= -.16326274E+03  d E =-.228290E-01

Lu2Ga4W, as DFT relaxed it:
P4/nmm (origin choice 1); a 6.648, b 6.648, c 5.843, α 90.0, β 90.0, γ 90.0
Lu 2c 0.500 0.000 0.741
Lu 2a 0.000 0.000 0.000
Ga 8j 0.694 0.194 0.292
W 2b 0.500 0.500 0.500
Lu has 14 or 16 neighbours at 2.88–3.65 Å; Ga has 9 neighbours at 2.59–3.20 Å; W has 10 neighbours at 2.70–2.92 Å.

The relaxation of Lu2Ga4W on the coarser k-mesh, printed by the script:
step   energy/eV  volume/Å³  force/(eV/Å)  pressure/GPa  cycles
   1  -349.33763    260.942        0.2095        -1.327      20
   2  -349.37598    258.265        0.0183         0.017      14

VASP's OSZICAR for Lu2Ga4W, on the final 6×5×5 k-mesh:
       N       E                     dE             d eps       ncg     rms          rms(c)
DAV:   1    -0.349463409613E+03   -0.34946E+03   -0.64247E+00  8792   0.149E+01    0.484E+01
DAV:   2    -0.349372697738E+03    0.90712E-01   -0.12098E+00  9016   0.917E+00    0.274E+01
DAV:   3    -0.349530284051E+03   -0.15759E+00   -0.91040E-01 10400   0.249E+00    0.850E+00
DAV:   4    -0.349385399703E+03    0.14488E+00   -0.52216E-01 10248   0.231E+00    0.368E+00
DAV:   5    -0.349401363565E+03   -0.15964E-01   -0.77801E-02 10208   0.112E+00    0.367E+00
DAV:   6    -0.349402534700E+03   -0.11711E-02   -0.15993E-02 11656   0.257E-01    0.382E+00
DAV:   7    -0.349386595788E+03    0.15939E-01   -0.55129E-02 10488   0.652E-01    0.136E+01
DAV:   8    -0.349399860801E+03   -0.13265E-01   -0.26126E-02  9920   0.872E-01    0.396E+00
DAV:   9    -0.349399704812E+03    0.15599E-03   -0.12845E-02 11112   0.188E-01    0.279E-01
DAV:  10    -0.349399791391E+03   -0.86578E-04   -0.11035E-03  9664   0.867E-02    0.158E-01
DAV:  11    -0.349399746897E+03    0.44494E-04   -0.12223E-04  7656   0.354E-02    0.116E-01
DAV:  12    -0.349399645339E+03    0.10156E-03   -0.30154E-05  6336   0.236E-02    0.310E-01
DAV:  13    -0.349399733369E+03   -0.88030E-04   -0.31160E-05  6368   0.163E-02    0.141E-02
DAV:  14    -0.349399727446E+03    0.59231E-05   -0.49271E-06  5104   0.969E-03    0.163E-02
DAV:  15    -0.349399722547E+03    0.48994E-05   -0.11254E-06  4240   0.669E-03    0.140E-02
DAV:  16    -0.349399719865E+03    0.26814E-05   -0.90657E-07  4024   0.544E-03
   1 F= -.34939972E+03 E0= -.34939117E+03  d E =-.170957E-01

Lu3Ga5, as DFT relaxed it:
Pnma; a 11.147, b 9.480, c 5.883, α 90.0, β 90.0, γ 90.0
Lu 4c 0.074 0.750 0.347
Lu 8d 0.352 0.508 0.391
Ga 8d 0.091 0.052 0.375
Ga 4c 0.253 0.750 0.673
Ga 4c 0.006 0.750 0.871
Ga 4c 0.302 0.750 0.110
Lu has 15 or 17 neighbours at 2.78–4.11 Å; Ga has 6 to 9 neighbours at 2.61–3.25 Å.

The relaxation of Lu3Ga5 on the coarser k-mesh, printed by the script:
step   energy/eV  volume/Å³  force/(eV/Å)  pressure/GPa  cycles
   1  -689.08436    620.977        0.2206         0.292      20
   2  -689.19653    621.442         0.109         0.086      13
   3  -689.22248    622.142        0.0599        -2.049      17
   4  -689.22155    622.142        0.0221        -0.082      23
   5   -689.2268    621.386        0.1099        -0.236      12
   6  -689.22438    620.492        0.0324         0.275      16
   7  -689.22646    621.657        0.0224         2.005      12
   8  -689.10871    637.382        0.1185        -1.989      25
   9  -689.20953    628.822        0.0265        -1.459      19
  10  -689.22324    625.824        0.0172        -0.099      13
  11  -689.22332    625.641        0.0201        -0.134      12
  12  -689.22402    625.505        0.0112        -0.592      14
  13  -689.03609    615.551        0.3098          1.28      16
  14  -689.22493     624.74        0.0266        -0.388      16
  15  -689.22494    624.665        0.0265        -0.303      18
  16  -689.22143    624.453        0.0463        -0.416      12
  17   -689.2263    621.386        0.0187          0.03      18
  18  -689.22796    621.666        0.0125        -0.078      16

VASP's OSZICAR for Lu3Ga5, on the final 6×4×3 k-mesh:
       N       E                     dE             d eps       ncg     rms          rms(c)
DAV:   1    -0.689460575342E+03   -0.68946E+03   -0.15095E+01 22560   0.148E+01    0.130E+01
DAV:   2    -0.689206287843E+03    0.25429E+00   -0.23152E+00 21330   0.104E+01    0.948E+00
DAV:   3    -0.689341142442E+03   -0.13485E+00   -0.14485E+00 22725   0.933E+00    0.797E+00
DAV:   4    -0.689362152443E+03   -0.21010E-01   -0.43815E-01 25125   0.352E+00    0.303E+00
DAV:   5    -0.689312816617E+03    0.49336E-01   -0.27079E-01 21960   0.315E+00    0.249E+00
DAV:   6    -0.689318490009E+03   -0.56734E-02   -0.69281E-02 23505   0.125E+00    0.219E+00
DAV:   7    -0.689317401370E+03    0.10886E-02   -0.25574E-02 22080   0.104E+00    0.377E+00
DAV:   8    -0.689321404687E+03   -0.40033E-02   -0.98932E-03 29850   0.420E-01    0.620E+00
DAV:   9    -0.689319064365E+03    0.23403E-02   -0.16027E-03 22710   0.171E-01    0.489E+00
DAV:  10    -0.689314687372E+03    0.43770E-02   -0.49142E-03 22890   0.353E-01    0.107E+00
DAV:  11    -0.689314448493E+03    0.23888E-03   -0.67968E-04 24570   0.159E-01    0.607E-01
DAV:  12    -0.689314739834E+03   -0.29134E-03   -0.22868E-04 20310   0.699E-02    0.969E-01
DAV:  13    -0.689314441017E+03    0.29882E-03   -0.19988E-04 16485   0.613E-02    0.600E-01
DAV:  14    -0.689314314757E+03    0.12626E-03   -0.11879E-04 20130   0.103E-01    0.372E-01
DAV:  15    -0.689314262787E+03    0.51971E-04   -0.13647E-05 13260   0.221E-02    0.284E-01
DAV:  16    -0.689314173266E+03    0.89520E-04   -0.62304E-05 16245   0.998E-03    0.958E-03
DAV:  17    -0.689314162724E+03    0.10542E-04   -0.47843E-06 11115   0.131E-02    0.331E-02
DAV:  18    -0.689314173663E+03   -0.10939E-04   -0.23709E-06 10185   0.741E-03    0.181E-02
DAV:  19    -0.689314179076E+03   -0.54130E-05   -0.17546E-06 10020   0.584E-03
   1 F= -.68931418E+03 E0= -.68928154E+03  d E =-.652848E-01

LuGa, as DFT relaxed it:
Cmcm; a 4.238, b 10.507, c 3.925, α 90.0, β 90.0, γ 90.0
Lu 4c 0.000 0.639 0.750
Ga 4c 0.000 0.921 0.750
Lu has 15 neighbours at 2.96–3.93 Å; Ga has 9 neighbours at 2.57–3.12 Å.

The relaxation of LuGa on the coarser k-mesh, printed by the script:
step  energy/eV  volume/Å³  force/(eV/Å)  pressure/GPa  cycles
   1  -99.34152     87.153        0.1146        -0.138      12
   2  -99.33937     88.906        0.1337         -1.62      15
   3  -99.36004     87.748        0.1045        -0.349      18
   4  -99.36341     87.456        0.0213        -0.194      10
   5  -99.36488     87.289        0.0161        -0.012      16
   6  -99.36494     87.383        0.0006        -0.086      14

VASP's OSZICAR for LuGa, on the final 9×9×6 k-mesh:
       N       E                     dE             d eps       ncg     rms          rms(c)
DAV:   1    -0.994128079308E+02   -0.99413E+02   -0.16516E+00 18916   0.885E+00    0.466E+00
DAV:   2    -0.993853188507E+02    0.27489E-01   -0.23691E-01 19308   0.531E+00    0.321E+00
DAV:   3    -0.993953663782E+02   -0.10048E-01   -0.50937E-02 23900   0.107E+00    0.320E+00
DAV:   4    -0.993848799754E+02    0.10486E-01   -0.21884E-02 20148   0.543E-01    0.706E+00
DAV:   5    -0.993959332875E+02   -0.11053E-01   -0.18873E-02 21224   0.818E-01    0.577E-01
DAV:   6    -0.993960211511E+02   -0.87864E-04   -0.15066E-03 18524   0.180E-01    0.282E-01
DAV:   7    -0.993960533683E+02   -0.32217E-04   -0.82223E-05 21772   0.346E-02    0.161E-01
DAV:   8    -0.993961356693E+02   -0.82301E-04   -0.68014E-06 16288   0.171E-02    0.866E-02
DAV:   9    -0.993962090710E+02   -0.73402E-04   -0.57282E-06 15028   0.165E-02    0.946E-03
DAV:  10    -0.993961927218E+02    0.16349E-04   -0.46419E-07 10672   0.756E-03    0.213E-03
DAV:  11    -0.993961892384E+02    0.34834E-05   -0.23345E-07 10968   0.414E-03    0.148E-03
DAV:  12    -0.993961897512E+02   -0.51279E-06   -0.11791E-07 10380   0.301E-03
   1 F= -.99396190E+02 E0= -.99388762E+02  d E =-.148560E-01

The lowest states of the two searches for Lu2Ga4W, in the potential:
group   atoms  Å³/atom  meV/atom
P4/nmm     14    18.64       0.0
P4/nmm     14    18.64       0.0
Pnma       28    18.83      12.1
Pnma       28    18.83      12.1
P21/m      28    18.89      22.2
Pbcm       28    18.98      36.4
C2/m       14    18.50      37.2
C2/m       14    18.50      37.2
Pm         14    18.83      42.0
C2/m        7    18.70      42.5
C2/m        7    18.70      42.5
Pm         28    18.77      46.2

The lowest of them:
P4/nmm (origin choice 1); a 6.670, b 6.670, c 5.865, α 90.0, β 90.0, γ 90.0
Lu 2c 0.500 0.000 0.736
Lu 2a 0.000 0.000 0.000
Ga 8j 0.696 0.196 0.287
W 2b 0.500 0.500 0.500
Lu has 14 or 16 neighbours at 2.87–3.68 Å; Ga has 9 neighbours at 2.62–3.22 Å; W has 10 neighbours at 2.72–2.93 Å.

The lowest of them:
Immm; a 3.454, b 4.314, c 26.863, α 90.0, β 90.0, γ 90.0
Lu 2d 0.000 0.500 0.000
Lu 4i 0.500 0.500 0.644
Ga 4j 0.000 0.500 0.547
Ga 4i 0.500 0.500 0.908
Ga 4i 0.500 0.500 0.816
W 4j 0.000 0.500 0.745
Lu has 14 or 16 neighbours at 2.96–3.68 Å; Ga has 9 neighbours at 2.45–3.13 Å; W has 10 neighbours at 2.59–3.20 Å.

The lowest states of the two searches for Lu2Ga4W3, in the potential:
group  atoms  Å³/atom  meV/atom
P21/c     18    17.26       0.0
P21/c     18    17.26       0.0
Fddd      18    18.46      61.7
Fddd      18    18.46      61.7
Fmmm       9    18.44      66.2
Fmmm       9    18.44      66.2
P-1       18    18.25      68.1
P1        18    18.23      79.4
P1        18    18.26      82.0
P1        27    18.30      84.1
P1        27    18.27      84.4
C2/m      18    17.86      89.3

The lowest of them:
P21/c; a 6.989, b 6.911, c 6.842, α 90.0, β 110.0, γ 90.0
Lu 4e 0.315 0.838 0.942
Ga 4e 0.017 0.629 0.636
Ga 4e 0.579 0.964 0.361
W 4e 0.760 0.816 0.747
W 2c 0.000 0.000 0.500
Lu has 16 neighbours at 2.79–3.65 Å; Ga has 9 neighbours at 2.53–2.97 Å; W has 12 or 14 neighbours at 2.53–3.65 Å.

The lowest states of the two searches for Lu2Ga3W2, in the potential:
group  atoms  Å³/atom  meV/atom
Immm       7    18.53       0.0
C2/m      14    18.95      30.7
C2/m      14    18.61      31.5
Pmmn      14    18.93      33.4
Pmmn      14    18.93      33.4
Pmmm       7    18.63      40.0
P21/m     14    19.13      58.3
Pnma      28    18.46      59.3
Pnma      28    18.46      59.3
P1        14    18.28      69.3
Cm        14    18.88      73.2
P-1       14    18.53      83.8

The lowest of them:
Immm; a 3.421, b 4.290, c 17.673, α 90.0, β 90.0, γ 90.0
Lu 4j 0.000 0.500 0.594
Ga 4j 0.000 0.500 0.853
Ga 2d 0.000 0.500 0.000
W 4i 0.000 0.000 0.758
Lu has 15 neighbours at 2.90–3.60 Å; Ga has 9 or 10 neighbours at 2.59–3.21 Å; W has 10 neighbours at 2.60–3.13 Å.

The lowest states of the two searches for Lu2Ga3W, in the potential:
group    atoms  Å³/atom  meV/atom
R-3m         6    18.69       0.0
R-3m         6    18.69       0.0
Cmcm        12    18.72       2.4
Cmcm        12    18.72       2.4
P63/mmc     24    18.80       7.9
Cm          24    18.71       9.2
R-3m        24    18.79      15.3
Cm          12    18.74      17.2
Pm          24    18.82      21.3
Cc          24    18.75      26.4
P1          24    18.78      30.6
P1          24    18.83      30.6

The lowest of them:
R-3m; a 5.474, b 5.474, c 12.965, α 90.0, β 90.0, γ 120.0
Lu 6c 0.333 0.667 0.037
Ga 9d 0.167 0.333 0.833
W 3a 0.000 0.000 0.000
Lu has 16 neighbours at 3.07–3.37 Å; Ga has 12 neighbours at 2.68–3.22 Å; W has 12 neighbours at 2.68–3.20 Å.

The lowest states of the two searches for LuGaW, in the potential:
group   atoms  Å³/atom  meV/atom
Pmmn        6    19.11       0.0
Pmmn        6    19.11       0.0
Immm       12    19.15      15.3
P4/nmm      6    19.21      16.2
P4/nmm      6    19.21      16.2
P21/m      12    18.95      25.5
Cmce       12    19.18      25.8
Cmce       12    19.18      25.8
Cmcm       12    18.77      26.2
Immm        6    19.16      26.3
Immm        6    19.16      26.3
P-1        24    18.92      34.7

The lowest of them:
Pmmn (origin choice 1); a 3.543, b 4.230, c 7.651, α 90.0, β 90.0, γ 90.0
Lu 2b 0.000 0.500 0.151
Ga 2b 0.000 0.500 0.749
W 2a 0.500 0.500 0.487
Lu has 15 neighbours at 2.86–3.60 Å; Ga has 9 neighbours at 2.68–3.08 Å; W has 12 neighbours at 2.68–3.49 Å.

The lowest states of the two searches for LuGa3W, in the potential:
group  atoms  Å³/atom  meV/atom
C2        15    18.20       0.0
C2        15    18.21       0.0
P21       30    18.12       1.7
P1        15    18.12       1.8
Pm        20    17.82       2.2
P1        30    18.15       3.9
C2        15    18.05       6.2
Cm        15    17.95       8.5
Cm        15    17.95       8.5
C2        15    18.12      12.5
P1        30    18.18      13.7
C2/m      10    17.98      13.7

The lowest of them:
C2; a 5.434, b 22.001, c 5.311, α 90.0, β 120.7, γ 90.0
Lu 2a 0.500 0.734 0.000
Lu 2b 0.000 0.532 0.500
Lu 2a 0.500 0.888 0.000
Ga 4c 0.826 0.708 0.648
Ga 2a 0.000 0.611 0.000
Ga 2b 0.500 0.813 0.500
Ga 2a 0.500 0.602 0.000
Ga 4c 0.336 0.506 0.194
Ga 4c 0.154 0.912 0.325
W 2b 0.500 0.613 0.500
W 2a 0.000 0.809 0.000
W 2b 0.000 0.808 0.500
Lu has 14 to 16 neighbours at 2.90–4.13 Å; Ga has 7 to 10 neighbours at 2.55–3.22 Å; W has 12 neighbours at 2.60–3.77 Å.

The lowest states of the two searches for Lu4Ga12W, in the potential:
group   atoms  Å³/atom  meV/atom
Cmmm       17    18.07       0.0
Cmmm       17    18.07       0.0
I4/mmm     17    18.25       8.2
P4/mmm     17    18.34      20.9
P4/mmm     17    18.34      20.9
Im-3m      17    18.21      21.8
Im-3m      17    18.21      21.8
R-3m       17    18.19      22.5
R-3m       17    18.19      22.5
Pm         34    18.36      46.1
Pm         34    18.38      46.9
Cmmm       17    18.39      47.8

The lowest of them:
Cmmm; a 8.625, b 11.973, c 5.950, α 90.0, β 90.0, γ 90.0
Lu 4h 0.277 0.000 0.500
Lu 4e 0.250 0.250 0.000
Ga 8n 0.500 0.842 0.281
Ga 4g 0.796 0.000 0.000
Ga 8n 0.500 0.619 0.735
Ga 4f 0.250 0.750 0.500
W 2b 0.500 0.000 0.000
Lu has 18 or 19 neighbours at 2.94–4.23 Å; Ga has 5 to 9 neighbours at 2.52–3.11 Å; W has 14 neighbours at 2.52–3.69 Å.
